# The filling of voids for F1-1: Si4SnPbO12

Its self-consistent runs, the preliminary ones and those for corrections included. Energies and band edges depend on the cutoff and k-points, and different programs and functionals share no zero
| Program | Functional | Cutoff (eV) | Cell | Å³/atom | k-points | Energy (eV) | Pressure (GPa) | Largest force (eV/Å) |
| --- | --- | --- | --- | --- | --- | --- | --- | --- |
| VASP | r2scan+rvv10 (spin) | 500 | Pb1Sn1Si4O12 | 9.348 | 8 | −228.45880 |  | 0.0358 |
| VASP | r2scan+rvv10 | 600 | Pb1Sn1Si4O12 | 9.348 | 8 | −228.46851 | 0.017 | 0.0011 |
| VASP | r2scan+rvv10 (spin) | 500 | Pb1Sn1Si4O12Li2 | 9.824 | 8 | −241.72093 |  | 0.2132 |
| VASP | r2scan+rvv10 | 600 | Pb1Sn1Si4O12Li2 | 9.849 | 8 | −241.73425 | 0.090 | 0.0185 |
| VASP | r2scan+rvv10 (spin) | 500 | Pb1Sn1Si4O12Li2 | 10.137 | 12 | −241.28987 |  | 0.3125 |
| VASP | r2scan+rvv10 | 600 | Pb1Sn1Si4O12Li2 | 10.145 | 8 | −241.32054 | 0.042 | 0.0172 |
| VASP | r2scan+rvv10 (spin) | 500 | Pb1Sn1Si4O12Li2 | 9.849 | 8 | −241.71894 |  | 0.0612 |
| VASP | r2scan+rvv10 | 600 | Pb1Sn1Si4O12Li2 | 9.851 | 8 | −241.73425 | 0.004 | 0.0125 |
| VASP | r2scan+rvv10 | 600 | Pb1Sn1Si4O12Li2 | 9.851 | 20 | −241.73462 | 0.001 | 0.0130 |
| VASP | r2scan+rvv10 (spin) | 500 | Si3O6 | 12.652 | 13 | −88.07432 |  | 0.0494 |
| VASP | r2scan+rvv10 | 600 | Si3O6 | 12.206 | 7 | −88.09408 | −0.076 | 0.0245 |
| VASP | r2scan+rvv10 | 600 | Si3O6 | 12.206 | 27 | −88.09413 | −0.072 | 0.0242 |
| VASP | r2scan+rvv10 (spin) | 500 | Sn2O4 | 12.091 | 15 | −83.33456 |  | 0.0493 |
| VASP | r2scan+rvv10 | 600 | Sn2O4 | 12.034 | 12 | −83.33603 | −0.226 | 0.0032 |
| VASP | r2scan+rvv10 | 600 | Sn2O4 | 12.034 | 42 | −83.34061 | −0.148 | 0.0051 |
| VASP | r2scan+rvv10 (spin) | 500 | Li4Si2O6 | 9.710 | 14 | −101.38569 |  | 0.0599 |
| VASP | r2scan+rvv10 | 600 | Li4Si2O6 | 9.658 | 12 | −101.41079 | −0.004 | 0.0099 |
| VASP | r2scan+rvv10 | 600 | Li4Si2O6 | 9.658 | 42 | −101.41101 | −0.007 | 0.0099 |
| VASP | r2scan+rvv10 (spin) | 500 | Si12Pb12O36 | 15.133 | 4 | −1122.52062 |  | 0.1347 |
| VASP | r2scan+rvv10 | 600 | Si12Pb12O36 | 14.601 | 4 | −1122.73756 | 0.036 | 0.0083 |
| VASP | r2scan+rvv10 | 600 | Si12Pb12O36 | 14.601 | 13 | −1122.73753 | 0.020 | 0.0084 |
| VASP | r2scan+rvv10 | 600 | Pb1Sn1Si4O12Li2 | 9.851 | 12 | −241.73457 | −0.009 | 0.0130 |

Further known sources of error: the PAW files or their frozen cores.
